# Thermal conductivity of the lattice: Th4Sc2Pd2O13, polymorph S3

The nominal charges in Th4Sc2Pd2O13 are Th +4, Sc +3, Pd +2 and O -2.

Thermal conductivity of the lattice of polymorph S3, from three-phonon and isotope scattering in PET-OMat (phono3py, relaxation times, with the terms between branches)
| T (K) | Mean over directions (W/(m K)) | Share from coherence between branches |
| --- | --- | --- |
| 100 | 7.59 | 2% |
| 200 | 3.27 | 16% |
| 300 | 2.40 | 29% |
| 600 | 1.67 | 51% |
| 900 | 1.43 | 62% |

At 300 K, in W/(m K)
| Mean | Error bar | Along a | Along b | Along c | Mean with 30 nm grains |
| --- | --- | --- | --- | --- | --- |
| 2.4 | ±0.7 | 3.41 | 2.32 | 1.54 | 1.69 |

Sources of the error bar of S3, added in quadrature
| Source | Arithmetic | Change (W/(m K)) |
| --- | --- | --- |
| Mesh, carried on to an endless one | (2.399 − 2.116)/(∛(120/42) − 1) | 0.675 |
| Range of the constants | 2.016 − 2.116 | −0.100 |

Diffusivity κ/C and effusivity √(κC) of S3, from the mean conductivity and the harmonic heat capacity
| T (K) | κ (W/(m K)) | C (MJ/(m³ K)) | Diffusivity (mm²/s) | Effusivity (W √s/(m² K)) |
| --- | --- | --- | --- | --- |
| 100 | 7.59 | 1.05 | 7.22 | 2830 |
| 300 | 2.40 | 2.39 | 1.00 | 2390 |
| 600 | 1.67 | 2.77 | 0.603 | 2150 |

The modes of S3 at 300 K, with medians weighted by the heat carried as particles
| Median frequency (THz) | Speed (km/s) | Lifetime (ps) | Mean free path (nm) |
| --- | --- | --- | --- |
| 1.5 | 2.14 | 9.6 | 19 |

Anharmonicity of S3
| T (K) | Width ÷ frequency, capped at 100%, mean by heat capacity | Heat capacity in overdamped modes | Anharmonic share of the rms force |
| --- | --- | --- | --- |
| 100 | 0.5% | 0.0% | 17% |
| 300 | 2.4% | 0.0% | 22% |
| 600 | 5.0% | 0.0% | 30% |

Limits and warnings
The bar is the mean's alone, and covers the mesh and the range of the third-order constants, but those constants weren't tested against DFT for S3. It doesn't cover the harmonic supercell's size, four-phonon scattering, the shift of frequencies with temperature or defects, which may matter more.
In S3 a coarser mesh changes the value at 300 K by −12%, so it isn't converged to better than that.
No separate long-range electric term is added to the phonons, so the splitting of longitudinal from transverse optical modes is missing at Γ and rough near it.
The values are for a perfect crystal, and assume that the phase survives at each temperature.

Potential
The potential here is PET-OMat (pet-omat-s v1.0.0), an open one that learned PBE and covers these elements. It has no spin–orbit coupling, and no bar covers that. Th is given a mass of 232.04, and the heat and damage of radioactive decay are left out.

Wall time and hardware
The test of anharmonicity, the third-order constants and phono3py's three runs, in PET-OMat, for S3 (42 atoms in the cell): 6,516 s on 60 CPU cores, of which the potential used 32.


